# A shear to the peak of the stress for S1: Rb3Sb5Br28

Its self-consistent runs, the preliminary ones and those for corrections included. Energies and band edges depend on the cutoff and k-points, and different programs and functionals share no zero. A gap that is reported also takes in k-points off these meshes
| Program | Functional | Cutoff (eV) | Cell | Å³/atom | k-points | Energy (eV) | Band edges on its mesh (eV) | Pressure (GPa) | Largest force (eV/Å) |
| --- | --- | --- | --- | --- | --- | --- | --- | --- | --- |
| Our DFT code | r2scan+rvv10 | 500 | Rb3Sb5Br28 | 34.430 | 14 | −120502.97890 | 2.1041 2.9796 | 0.000 | 0.0007 |
| Our DFT code | r2scan+rvv10 | 500 | Rb3Sb5Br28 | 34.430 | 19 | −120502.97893 | 2.1042 2.9796 | 0.000 | 0.0006 |
| Our DFT code | r2scan+rvv10 | 500 | Rb3Sb5Br28 | 34.430 | 19 | −120502.97657 | 2.1063 2.9830 | −0.004 | 0.0005 |
| Our DFT code | r2scan+rvv10 | 500 | Rb3Sb5Br28 | 34.774 | 19 | −120502.96990 | 1.9840 2.8942 | −0.118 | 0.0011 |
| Our DFT code | r2scan+rvv10 | 500 | Rb3Sb5Br28 | 34.774 | 19 | −120502.96962 | 2.0185 2.8981 | −0.116 | 0.0011 |
| Our DFT code | r2scan+rvv10 | 500 | Rb3Sb5Br28 | 34.774 | 19 | −120502.97000 | 2.0234 2.8771 | −0.107 | 0.0010 |
| Our DFT code | r2scan+rvv10 | 500 | Rb3Sb5Br28 | 34.430 | 19 | −120502.97505 | 2.1105 2.9845 | −0.006 | 0.0016 |
| Our DFT code | r2scan+rvv10 | 500 | Rb3Sb5Br28 | 34.430 | 19 | −120502.97548 | 2.1065 2.9777 | −0.002 | 0.0014 |
| Our DFT code | r2scan+rvv10 | 500 | Rb3Sb5Br28 | 34.421 | 19 | −120502.97676 | 2.1175 2.9827 | −0.000 | 0.0023 |
| Our DFT code | r2scan+rvv10 | 500 | Rb3Sb5Br28 | 34.393 | 19 | −120502.94554 | 2.1593 2.9993 | 0.022 | 0.0011 |
| Our DFT code | r2scan+rvv10 | 500 | Rb3Sb5Br28 | 34.475 | 19 | −120502.94772 | 2.1671 2.9687 | −0.000 | 0.0008 |
| Our DFT code | r2scan+rvv10 | 500 | Rb3Sb5Br28 | 34.491 | 19 | −120502.94792 | 2.1642 2.9631 | −0.005 | 0.0014 |
| Our DFT code | r2scan+rvv10 | 500 | Rb3Sb5Br28 | 34.475 | 19 | −120502.94793 | 2.1687 2.9673 | 0.001 | 0.0014 |
| Our DFT code | r2scan+rvv10 | 500 | Rb3Sb5Br28 | 34.525 | 19 | −120502.87955 | 2.1812 2.9383 | 0.047 | 0.0010 |
| Our DFT code | r2scan+rvv10 | 500 | Rb3Sb5Br28 | 34.643 | 19 | −120502.88207 | 2.1401 2.9145 | 0.004 | 0.0010 |
| Our DFT code | r2scan+rvv10 | 500 | Rb3Sb5Br28 | 34.662 | 19 | −120502.88230 | 2.1384 2.9063 | −0.002 | 0.0016 |
| Our DFT code | r2scan+rvv10 | 500 | Rb3Sb5Br28 | 34.834 | 19 | −120502.76128 | 2.0452 2.8609 | 0.016 | 0.0015 |
| Our DFT code | r2scan+rvv10 | 500 | Rb3Sb5Br28 | 34.880 | 19 | −120502.76820 | 2.0355 2.8520 | −0.003 | 0.0009 |
| Our DFT code | r2scan+rvv10 | 500 | Rb3Sb5Br28 | 34.871 | 19 | −120502.76749 | 2.0394 2.8529 | −0.000 | 0.0012 |
| Our DFT code | r2scan+rvv10 | 500 | Rb3Sb5Br28 | 35.071 | 19 | −120502.57789 | 1.9539 2.8051 | 0.033 | 0.0011 |
| Our DFT code | r2scan+rvv10 | 500 | Rb3Sb5Br28 | 35.164 | 19 | −120502.58606 | 1.9357 2.7829 | 0.002 | 0.0009 |
| Our DFT code | r2scan+rvv10 | 500 | Rb3Sb5Br28 | 35.170 | 19 | −120502.58480 | 1.9379 2.7789 | 0.001 | 0.0008 |
| Our DFT code | r2scan+rvv10 | 500 | Rb3Sb5Br28 | 35.465 | 19 | −120502.40587 | 1.8760 2.6965 | 0.034 | 0.0020 |
| Our DFT code | r2scan+rvv10 | 500 | Rb3Sb5Br28 | 35.598 | 19 | −120502.41891 | 1.8619 2.6610 | −0.004 | 0.0011 |
| Our DFT code | r2scan+rvv10 | 500 | Rb3Sb5Br28 | 35.615 | 19 | −120502.62523 | 1.7506 2.5682 | −0.097 | 0.0006 |
| Our DFT code | r2scan+rvv10 | 500 | Rb3Sb5Br28 | 35.516 | 19 | −120502.63076 | 1.7681 2.5984 | −0.073 | 0.0006 |
| Our DFT code | r2scan+rvv10 | 500 | Rb3Sb5Br28 | 35.056 | 19 | −120502.65037 | 1.8633 2.7309 | 0.056 | 0.0007 |
| Our DFT code | r2scan+rvv10 | 500 | Rb3Sb5Br28 | 35.134 | 19 | −120502.65593 | 1.8473 2.7163 | 0.037 | 0.0005 |
| Our DFT code | r2scan+rvv10 | 500 | Rb3Sb5Br28 | 35.262 | 19 | −120502.65772 | 1.8188 2.6813 | 0.004 | 0.0010 |
| Our DFT code | r2scan+rvv10 | 500 | Rb3Sb5Br28 | 35.300 | 19 | −120502.65831 | 1.8120 2.6721 | −0.006 | 0.0007 |
| Our DFT code | r2scan+rvv10 | 500 | Rb3Sb5Br28 | 35.289 | 19 | −120502.65842 | 1.8158 2.6738 | −0.004 | 0.0012 |
| Our DFT code | r2scan+rvv10 | 500 | Rb3Sb5Br28 | 35.273 | 19 | −120502.65843 | 1.8202 2.6773 | 0.000 | 0.0013 |
| Our DFT code | r2scan+rvv10 | 500 | Rb3Sb5Br28 | 35.021 | 19 | −120502.68407 | 1.9861 2.8164 | −0.003 | 0.0006 |
| Our DFT code | r2scan+rvv10 | 500 | Rb3Sb5Br28 | 35.011 | 19 | −120502.68310 | 1.9880 2.8179 | 0.001 | 0.0008 |
| Our DFT code | r2scan+rvv10 | 500 | Rb3Sb5Br28 | 35.319 | 19 | −120502.48910 | 1.9084 2.7452 | 0.014 | 0.0012 |
| Our DFT code | r2scan+rvv10 | 500 | Rb3Sb5Br28 | 35.393 | 19 | −120502.50078 | 1.9100 2.7209 | −0.009 | 0.0006 |
| Our DFT code | r2scan+rvv10 | 500 | Rb3Sb5Br28 | 35.443 | 19 | −120502.53063 | 1.9381 2.7540 | −0.000 | 0.0007 |
| Our DFT code | r2scan+rvv10 | 500 | Rb3Sb5Br28 | 35.445 | 19 | −120502.53968 | 1.9261 2.7395 | 0.009 | 0.0017 |
| Our DFT code | r2scan+rvv10 | 500 | Rb3Sb5Br28 | 35.412 | 19 | −120502.54958 | 1.9180 2.7273 | 0.029 | 0.0009 |
| Our DFT code | r2scan+rvv10 | 500 | Rb3Sb5Br28 | 35.475 | 19 | −120502.55625 | 1.8942 2.7123 | 0.016 | 0.0020 |
| Our DFT code | r2scan+rvv10 | 500 | Rb3Sb5Br28 | 35.527 | 19 | −120502.55809 | 1.8822 2.6983 | 0.007 | 0.0022 |
| Our DFT code | r2scan+rvv10 | 500 | Rb3Sb5Br28 | 35.554 | 19 | −120502.55813 | 1.8764 2.6922 | 0.002 | 0.0014 |
| Our DFT code | r2scan+rvv10 | 500 | Rb3Sb5Br28 | 35.091 | 19 | −120502.63547 | 1.9621 2.7985 | 0.001 | 0.0013 |
| Our DFT code | r2scan+rvv10 | 500 | Rb3Sb5Br28 | 35.370 | 19 | −120502.59239 | 1.9232 2.7502 | 0.014 | 0.0008 |
| Our DFT code | r2scan+rvv10 | 500 | Rb3Sb5Br28 | 35.405 | 19 | −120502.60211 | 1.9095 2.7334 | 0.004 | 0.0015 |
| Our DFT code | r2scan+rvv10 | 500 | Rb3Sb5Br28 | 35.417 | 19 | −120502.60365 | 1.9038 2.7282 | 0.004 | 0.0017 |
| Our DFT code | r2scan+rvv10 | 500 | Rb3Sb5Br28 | 35.426 | 19 | −120502.60320 | 1.9021 2.7250 | 0.002 | 0.0013 |
